# The study of self-trapping for F1-2: Na2Li2TiSiF12

Its other runs
| Program | Run | Functional | Cutoff or basis | Atoms | k-mesh | Energy (eV) | Levels round the gap (eV) |
| --- | --- | --- | --- | --- | --- | --- | --- |
| VASP | supercell | pbesol | 300 eV | 72 | one point | −405.17239 | −1.775 −1.761 3.029 3.032 |
| VASP | supercell | r2scan+rvv10 | 420 eV | 72 | one point | −513.16438 | −2.682 −2.663 2.636 2.642 |
| VASP | neutral supercell distorted for a carrier | pbesol | 300 eV | 72 | one point | −403.37173 | 0.792 1.162 2.803 2.829 |
| VASP | neutral supercell distorted for a carrier | pbesol | 300 eV | 72 | one point | −403.31099 | 0.987 1.348 2.839 2.857 |
| VASP | neutral supercell distorted for a carrier | pbesol | 300 eV | 72 | one point | −403.25244 | 1.056 1.419 2.818 2.836 |
| VASP | neutral supercell distorted for a carrier | pbesol | 300 eV | 72 | one point | −403.05654 | 0.314 1.504 2.794 2.811 |
| VASP | neutral supercell distorted for a carrier | pbesol | 300 eV | 72 | one point | −403.09984 | 0.141 1.496 2.820 2.831 |
| VASP | neutral supercell distorted for a carrier | r2scan+rvv10 | 420 eV | 72 | one point | −511.19408 | 0.185 0.528 2.442 2.458 |
| VASP | neutral supercell distorted for a carrier | r2scan+rvv10 | 420 eV | 72 | one point | −511.06341 | −0.735 0.615 2.414 2.427 |
| VASP | supercell | pbesol | 300 eV | 72 | one point | −405.17248 | −1.779 −1.766 3.028 3.031 |
| VASP | supercell | pbesol | 300 eV | 72 | one point | −405.17157 | −1.778 −1.764 3.029 3.033 |
| VASP | neutral supercell distorted for a carrier | pbesol | 300 eV | 72 | one point | −403.71856 | 0.037 0.041 2.932 2.949 |
| VASP | neutral supercell distorted for a carrier | pbesol | 300 eV | 72 | one point | −403.69432 | −0.277 0.239 2.862 2.865 |
| VASP | neutral supercell distorted for a carrier | pbesol | 300 eV | 72 | one point | −402.96625 | 0.290 1.564 2.918 2.938 |
| VASP | neutral supercell distorted for a carrier | pbesol | 300 eV | 72 | one point | −403.08663 | −0.101 1.296 2.878 2.884 |
| VASP | neutral supercell distorted for a carrier | r2scan+rvv10 | 420 eV | 72 | one point | −510.97186 | −0.952 0.486 2.490 2.497 |
